# A search for the easiest hydrolysis for F1-2: La2GaCu10Si5Sb6

Its self-consistent runs, the preliminary ones and those for corrections included. Energies and band edges depend on the cutoff and k-points, and different programs and functionals share no zero
| Program | Functional | Cutoff (eV) | Cell | Å³/atom | k-points | Energy (eV) | Pressure (GPa) | Largest force (eV/Å) |
| --- | --- | --- | --- | --- | --- | --- | --- | --- |
| VASP | r2scan+rvv10 (spin) | 500 | Ga1Sb1 | 28.853 | 10 | −36.64452 |  | 0.0000 |
| VASP | r2scan+rvv10 | 600 | Ga1Sb1 | 28.502 | 10 | −36.65003 | −0.022 | 0.0000 |
| VASP | r2scan+rvv10 | 600 | Ga1Sb1 | 28.502 | 20 | −36.70578 | −0.043 | 0.0000 |
| VASP | r2scan+rvv10 (spin) | 500 | La2Cu2Sb4 | 25.006 | 9 | −187.70236 |  | 0.2887 |
| VASP | r2scan+rvv10 | 600 | La2Cu2Sb4 | 24.812 | 12 | −187.57081 | −0.118 | 0.0064 |
| VASP | r2scan+rvv10 (spin) | 500 | La2Cu2Sb4 | 24.812 | 24 | −187.56647 |  | 0.0960 |
| VASP | r2scan+rvv10 | 500 | La2Cu2Sb4 | 24.812 | 24 | −187.56648 |  | 0.0835 |
| VASP | r2scan+rvv10 | 600 | La2Cu2Sb4 | 24.812 | 40 | −187.56931 | −0.197 | 0.0630 |
| VASP | r2scan+rvv10 | 600 | La2Cu2Sb4 | 24.765 | 40 | −187.60349 | 0.086 | 0.0218 |
| VASP | r2scan+rvv10 (spin) | 500 | La2Cu18Si8 | 13.396 | 5 | −327.00302 |  | 0.0903 |
| VASP | r2scan+rvv10 | 600 | La2Cu18Si8 | 13.267 | 6 | −326.72423 | 0.148 | 0.0110 |
| VASP | r2scan+rvv10 (spin) | 500 | La2Cu18Si8 | 13.267 | 12 | −326.97646 |  | 0.0751 |
| VASP | r2scan+rvv10 | 500 | La2Cu18Si8 | 13.267 | 12 | −326.97647 |  | 0.0750 |
| VASP | r2scan+rvv10 | 600 | La2Cu18Si8 | 13.267 | 18 | −326.84284 | −0.480 | 0.0817 |
| VASP | r2scan+rvv10 | 600 | O1H2 | 650.000 | 1 | −15.06425 | −0.002 | 0.0013 |
| VASP | r2scan+rvv10 | 600 | O1H2 | 650.000 | 1 | −15.06426 | −0.002 | 0.0012 |
| VASP | r2scan+rvv10 | 600 | Sb1H3 | 487.500 | 1 | −34.22786 | −0.000 | 0.0032 |
| VASP | r2scan+rvv10 (spin) | 500 | La8Si8O28 | 13.305 | 6 | −620.65360 |  | 0.2347 |
| VASP | r2scan+rvv10 | 600 | La8Si8O28 | 12.996 | 5 | −620.78834 | −0.040 | 0.0274 |
| VASP | r2scan+rvv10 | 600 | La8Si8O28 | 12.996 | 21 | −620.78880 | 0.011 | 0.0232 |
